# A pull to the peak of the stress for F1-1: SrLi2ThO4

Its self-consistent runs, the preliminary ones and those for corrections included. Energies and band edges depend on the cutoff and k-points, and different programs and functionals share no zero. A gap that is reported also takes in k-points off these meshes
| Program | Functional | Cutoff (eV) | Cell | Å³/atom | k-points | Energy (eV) | Band edges on its mesh (eV) | Pressure (GPa) | Largest force (eV/Å) |
| --- | --- | --- | --- | --- | --- | --- | --- | --- | --- |
| Our DFT code | r2scan+rvv10 | 500 | Li4Sr2Th2O8 | 12.834 | 26 | −38983.81767 | 8.1947 12.7550 | 0.002 | 0.0059 |
| Our DFT code | r2scan+rvv10 | 500 | Li4Sr2Th2O8 | 12.834 | 101 | −38983.81769 | 8.1948 12.7550 | 0.002 | 0.0059 |
| Our DFT code | r2scan+rvv10 | 500 | Li4Sr2Th2O8 | 12.890 | 42 | −38983.81096 | 8.1451 12.6770 | −0.206 | 0.0016 |
| Our DFT code | r2scan+rvv10 | 500 | Li4Sr2Th2O8 | 13.020 | 42 | −38983.80218 | 8.0218 12.5168 | −1.319 | 0.0011 |
| Our DFT code | r2scan+rvv10 | 500 | Li4Sr2Th2O8 | 13.020 | 42 | −38983.79868 | 8.0242 12.5143 | −1.375 | 0.0009 |
| Our DFT code | r2scan+rvv10 | 500 | Li4Sr2Th2O8 | 12.890 | 42 | −38983.79935 | 8.1730 12.6818 | −0.167 | 0.0009 |
| Our DFT code | r2scan+rvv10 | 500 | Li4Sr2Th2O8 | 12.890 | 42 | −38983.79938 | 8.1579 12.6974 | −0.370 | 0.0007 |
| Our DFT code | r2scan+rvv10 | 500 | Li4Sr2Th2O8 | 12.890 | 42 | −38983.80758 | 8.1443 12.6882 | −0.140 | 0.0010 |
| Our DFT code | r2scan+rvv10 | 500 | Li4Sr2Th2O8 | 12.905 | 42 | −38983.81293 | 8.1233 12.6546 | −0.259 | 0.0016 |
| Our DFT code | r2scan+rvv10 | 500 | Li4Sr2Th2O8 | 13.110 | 42 | −38983.74233 | 7.9170 12.3765 | −1.021 | 0.0014 |
| Our DFT code | r2scan+rvv10 | 500 | Li4Sr2Th2O8 | 13.105 | 42 | −38983.74276 | 7.9261 12.3844 | −0.990 | 0.0008 |
| Our DFT code | r2scan+rvv10 | 500 | Li4Sr2Th2O8 | 13.351 | 42 | −38983.52265 | 7.6726 12.0712 | −2.177 | 0.0017 |
| Our DFT code | r2scan+rvv10 | 500 | Li4Sr2Th2O8 | 13.330 | 42 | −38983.52388 | 7.6989 12.0971 | −2.012 | 0.0008 |
| Our DFT code | r2scan+rvv10 | 500 | Li4Sr2Th2O8 | 13.531 | 42 | −38983.15834 | 7.5100 11.8272 | −3.079 | 0.0063 |
| Our DFT code | r2scan+rvv10 | 500 | Li4Sr2Th2O8 | 13.513 | 42 | −38983.16153 | 7.5360 11.8397 | −2.902 | 0.0073 |
| Our DFT code | r2scan+rvv10 | 500 | Li4Sr2Th2O8 | 13.512 | 42 | −38983.16145 | 7.5381 11.8389 | −2.889 | 0.0072 |
| Our DFT code | r2scan+rvv10 | 500 | Li4Sr2Th2O8 | 13.669 | 42 | −38982.76160 | 7.3546 11.5464 | −2.915 | 0.0082 |
| Our DFT code | r2scan+rvv10 | 500 | Li4Sr2Th2O8 | 13.642 | 42 | −38982.78046 | 7.3808 11.5476 | −2.336 | 0.0036 |
| Our DFT code | r2scan+rvv10 | 500 | Li4Sr2Th2O8 | 13.656 | 42 | −38982.78241 | 7.3684 11.5215 | −2.273 | 0.0055 |
| Our DFT code | r2scan+rvv10 | 500 | Li4Sr2Th2O8 | 13.664 | 42 | −38982.78262 | 7.3600 11.5085 | −2.303 | 0.0070 |
| Our DFT code | r2scan+rvv10 | 500 | Li4Sr2Th2O8 | 13.424 | 42 | −38983.35822 | 7.6137 11.9706 | −2.505 | 0.0063 |
| Our DFT code | r2scan+rvv10 | 500 | Li4Sr2Th2O8 | 13.426 | 42 | −38983.35851 | 7.6119 11.9706 | −2.523 | 0.0120 |
| Our DFT code | r2scan+rvv10 | 500 | Li4Sr2Th2O8 | 13.592 | 42 | −38982.95837 | 7.4550 11.6493 | −2.526 | 0.0025 |
| Our DFT code | r2scan+rvv10 | 500 | Li4Sr2Th2O8 | 13.602 | 42 | −38982.95873 | 7.4482 11.6392 | −2.615 | 0.0059 |
| Our DFT code | r2scan+rvv10 | 500 | Li4Sr2Th2O8 | 13.470 | 42 | −38983.26290 | 7.5742 11.9084 | −2.761 | 0.0124 |
| Our DFT code | r2scan+rvv10 | 500 | Li4Sr2Th2O8 | 13.558 | 42 | −38983.05745 | 7.4979 11.7386 | −2.785 | 0.0063 |
